# Thermoelectric transport: Ti6Sn2PbBr36, polymorph S293

The nominal charges in Ti6Sn2PbBr36 are Ti +4, Sn +4, Pb +4 and Br -1.

Seebeck coefficient from the bands alone at 300 K, by net doping, for S293 with a gap of 3.63 eV, in μV/K (VASP, r²SCAN without spin–orbit coupling; BoltzTraP2; ± is the largest change with a tenth of the k-points left out)
| State | Carriers | 10¹⁸ per cm³ | 10¹⁹ | 10²⁰ | 10¹⁹, with the rate following the density of states |
| --- | --- | --- | --- | --- | --- |
| S293 | holes (too heavy for band transport) | +654 | +456 ± 1 | +265 | +362 |
| S293 | electrons (too heavy for band transport) | −587 | −388 ± 1 | −183 | −414 |

No power factor or zT
Neither is given for holes and electrons, since their scattering wasn't calculated.
